# Charges and bonding: Li4Fe2SnBr14, polymorph S327

The nominal charges in Li4Fe2SnBr14 are Li +1, Fe +3, Sn +4 and Br -1.

Charges and bonding of Li4Fe2SnBr14 in polymorph S327
Structure: S327 (P-1), 21 atoms
Spins: parallel, as relaxed; U − J: Fe 2.2 eV, as calculated in VASP for this composition, chosen within the range tried to match HSE06's moment
Method: Bader basins of the density in r²SCAN+U with rVV10, by critic2

Bader charges (e) and basin volumes (Å³), as each element's mean (± is the change with lighter settings and to HSE06, and at least 0.01)
Li: +0.91 ± 0.01, nominal charge +1, volume 4.0
Fe: +1.42 ± 0.01, nominal charge +3, volume 12.0
Sn: +1.78 ± 0.02, nominal charge +4, volume 14.6
Br: -0.59 ± 0.01, nominal charge -1, volume 38.6, sites from -0.63 to -0.51
Nominal charges are assumed with the formula, for every polymorph alike, and need not be this structure's oxidation states

Hirshfeld charges (e), as each element's mean
Li +0.10, Fe +0.35, Sn +0.45, Br -0.11

Least density on the line between neighbours (e/Å³), as a mean, with their mean distance and the ELF there
Fe–Br: 0.54 at 2.35 Å, ELF 0.39
Sn–Br: 0.42 at 2.63 Å, ELF 0.40
Li–Br: 0.07 at 2.72 Å, ELF 0.02

Range of the smooth density's electrostatic energy at the nuclei, among each element's sites (eV; not core levels: no exchange, correlation or one-centre terms)
Li 0.19, Fe 0.00, Sn 0.00, Br 0.42

Moments of 0.1 μB or more, in spheres (radii Fe 1.04 Å, Br 1.04 Å; the spin outside is missed, so projected moments can be larger)
Fe +3.90, +3.90; Br +0.16, +0.12, +0.14, +0.14, +0.11, +0.16, +0.12, +0.11

Wall time and hardware
r²SCAN+rVV10+U, self-consistent (for the charges), in VASP at 600 eV, 21 atoms of S327 (P-1), 20 k-points, 105 bands: 613 s on 60 CPU cores (Intel(R) Xeon(R) Processor)
r²SCAN+rVV10+U, ELF of converged orbitals (for the charges), in VASP at 600 eV, 21 atoms of S327 (P-1), 20 k-points, 120 bands: 19 s on 60 CPU cores (Intel(R) Xeon(R) Processor)
Bader basins in critic2, 21 atoms of S327 (P-1), grid 120×128×240: 10.6 s with 16 CPU threads (Intel(R) Xeon(R) Processor)
Hirshfeld charges in critic2, 21 atoms of S327 (P-1), grid 120×128×240: 20.4 s with 16 CPU threads (Intel(R) Xeon(R) Processor)
